# Inelastic neutron scattering: Ba4SnW3O14, polymorph S3

The nominal charges in Ba4SnW3O14 are Ba +2, Sn +2, W +6 and O -2.

Inelastic neutron scattering of polymorph S3: peaks of a powder's coherent one-phonon spectrum at 20 K, from the learned potential's phonons, averaged over Q from 2 to 10 1/Å
A peak is a bin, 1.30 meV wide, that stands over three combined standard errors above the dip between it and any higher one. The search starts after the first bin that lies wholly above 0.1 THz, and at most the ten highest are listed.
| Energy (meV) | THz | S (fm² per meV and atom) | Standard error of S over ten batches of directions |
| --- | --- | --- | --- |
| 8.5 | 2.05 | 0.1024 | ±0.0016 |
| 13.7 | 3.31 | 0.0794 | ±0.0014 |
| 18.9 | 4.57 | 0.0656 | ±0.0009 |
| 21.5 | 5.20 | 0.0581 | ±0.0005 |
| 25.4 | 6.14 | 0.0503 | ±0.0012 |
| 34.5 | 8.35 | 0.0532 | ±0.0012 |
| 38.4 | 9.29 | 0.0397 | ±0.0006 |
| 41.0 | 9.92 | 0.0417 | ±0.0007 |
| 48.8 | 11.81 | 0.0438 | ±0.0005 |
| 51.5 | 12.44 | 0.0467 | ±0.0009 |

Limits and warnings
The bars cover the sampling alone. Incoherent scattering, absorption, scattering by several phonons and the modes' widths are left out, as is which Q and E an instrument can reach.
With the force constants interpolated between the supercell's own wave vectors, S3 has imaginary modes down to 0.60i THz, which are left out of any sum that meets them. At q = (−1/6, 0, 1/6) in the conventional cell's reciprocal axes, interpolation gives 0.60i THz, and a supercell that holds that wave vector gives 0.41 THz. So that mode is an artefact of the interpolation. False softness tends to overstate the atoms' thermal motion, and makes other values that hang on the lowest modes less sure.
For Ba in S3 44% of the rms force isn't harmonic at 600 K, so that element's motion is rough from there.
No separate long-range electric term is added to the phonons, so the splitting of longitudinal from transverse optical modes is missing at Γ and rough near it.

Wall time and hardware
The phonons, the pair distributions and the neutron spectra together, in the learned potential, for S3 (44 atoms in the cell): 108 s on one H100 and 20 CPU cores, both shared with up to five other calculations.
